# The study of a defect in HSE06 for F1-1: Rb3Li2Tl2Ag2Sb9O27

Its self-consistent runs, the preliminary ones and those for corrections included. Energies and band edges depend on the cutoff and k-points, and different programs and functionals share no zero. A gap that is reported also takes in k-points off these meshes
| Program | Functional | Cutoff (eV) | Cell | Å³/atom | k-points | Energy (eV) | Band edges on its mesh (eV) | Pressure (GPa) | Largest force (eV/Å) |
| --- | --- | --- | --- | --- | --- | --- | --- | --- | --- |
| Our DFT code | r2scan+rvv10 | 500 | Rb3Li2Tl2Ag2Sb9O27 | 14.246 | 10 | −122169.91200 | 7.8457 9.4803 | −0.619 | 0.0841 |
| Our DFT code | r2scan+rvv10 | 500 | Rb3Li2Tl2Ag2Sb9O27 | 14.194 | 10 | −122169.91824 | 7.8963 9.5594 | −0.005 | 0.0036 |
| Our DFT code | r2scan+rvv10 | 500 | Rb3Li2Tl2Ag2Sb9O27 | 14.194 | 38 | −122169.91853 | 7.8962 9.5594 | −0.005 | 0.0036 |
| Our DFT code | r2scan (the frozen core as stored) | 500 | Rb3Li2Tl2Ag2Sb9O27 | 14.194 | 10 | −122209.10363 | 7.9124 9.6048 | 1.218 | 0.0327 |
| Our DFT code | r2scan (the frozen core as stored) | 500 | Rb3Li2Tl2Ag2Sb9O27 | 14.194 | 38 | −122209.10391 | 7.9123 9.6048 | 1.218 | 0.0326 |
| Our DFT code | r2scan (the frozen core as stored) | 500 | Rb3Li2Tl2Ag2Sb9O27 | 14.194 | 38 | −122209.10391 | 7.9123 9.6048 |  |  |
| Our DFT code | hse06 (the frozen core as stored) | 500 | Rb3Li2Tl2Ag2Sb9O27 | 14.194 | 6 | −122006.06302 | 7.0307 9.8194 |  |  |
| Our DFT code | r2scan (the frozen core as stored) | 500 | Rb3Li2Tl2Ag2Sb9O27 | 14.194 | 19 | −122209.10398 | 7.9123 9.6048 | 1.218 | 0.0326 |
| VASP | r2scan | 420 | Rb3Li2Tl2Ag2Sb9O27 | 14.194 | 19 | −656.05455 |  | −0.614 | 0.0862 |
| VASP | r2scan+rvv10 | 420 | Rb3Li2Tl2Ag2Sb9O27 | 14.194 | 19 | −647.78785 |  | −1.626 | 0.0633 |
| Our DFT code | r2scan | 500 | Rb3Li2Tl2Ag2Sb9O27 | 14.194 | 10 | −122209.16389 | 7.9127 9.6056 | 1.211 | 0.0335 |
| Our DFT code | r2scan | 500 | Rb3Li2Tl2Ag2Sb9O27 | 14.194 | 38 | −122209.16417 | 7.9126 9.6056 | 1.211 | 0.0334 |
| Our DFT code | r2scan | 500 | Rb3Li2Tl2Ag2Sb9O27 | 14.194 | 10 | −122209.16389 | 7.9127 9.6056 |  |  |
| Our DFT code | r2scan | 500 | Rb3Li2Tl2Ag2Sb9O27 | 14.194 | 18 | −122209.16422 | 7.9126 9.6056 |  |  |

Its other runs
| Program | Run | Functional | Cutoff or basis | Atoms | k-mesh | Charge | Energy (eV) | Levels round the gap (eV) |
| --- | --- | --- | --- | --- | --- | --- | --- | --- |
| VASP | supercell | pbesol | 300 eV | 90 | one point |  | −523.53769 | 3.859 3.951 5.426 5.639 |
| VASP | supercell | pbesol | 300 eV | 89 | one point | +2 | −523.66323 | 3.800 3.996 4.665 5.377 |
| VASP | supercell | pbesol | 300 eV | 89 | one point | +2 | −523.71140 | 3.679 3.929 4.707 5.429 |
| VASP | supercell | pbesol | 300 eV | 89 | one point | +2 | −524.69664 | 3.933 4.019 5.239 5.393 |
| VASP | supercell | pbesol | 300 eV | 89 | one point |  | −515.24830 | 3.900 4.046 5.056 5.470 |
| VASP | supercell | pbesol | 300 eV | 89 | one point |  | −515.24793 | 3.905 4.070 5.065 5.473 |
| VASP | supercell | pbesol | 300 eV | 89 | one point | -2 | −505.54453 | 3.999 4.648 5.506 5.763 |
| VASP | supercell | pbesol | 300 eV | 89 | one point | -2 | −505.54326 | 3.998 4.632 5.507 5.765 |
| VASP | supercell | pbesol | 300 eV | 89 | one point | -1 | −510.33077 | 3.962 4.762 5.481 5.743; 3.931 4.071 4.941 5.501 |
| VASP | supercell | pbesol | 300 eV | 89 | one point | -1 | −510.33106 | 3.966 4.755 5.480 5.747; 3.933 4.078 4.932 5.499 |
| VASP | supercell | pbesol | 300 eV | 89 | one point | -1 | −510.33115 | 3.960 4.756 5.480 5.741; 3.929 4.067 4.933 5.500 |
| VASP | supercell | pbesol | 300 eV | 89 | one point | +1 | −519.69138 | 3.959 4.542 5.156 5.480; 3.879 3.970 4.904 5.288 |
| VASP | supercell | pbesol | 300 eV | 89 | one point | +1 | −519.74683 | 3.965 4.452 5.246 5.516; 3.872 3.969 4.914 5.288 |
| VASP | supercell | pbesol | 300 eV | 89 | one point | +1 | −519.74738 | 3.963 4.454 5.254 5.519; 3.869 3.967 4.920 5.292 |
| VASP | supercell | r2scan+rvv10 | 420 eV | 90 | one point |  | −1295.58899 | 3.512 3.597 5.645 5.883 |
| VASP | supercell | r2scan+rvv10 | 420 eV | 89 | one point | +2 | −1295.42558 | 3.619 3.703 5.381 5.634 |
| VASP | supercell | r2scan+rvv10 | 420 eV | 89 | one point |  | −1286.14793 | 3.568 3.860 5.197 5.712 |
| VASP | supercell | r2scan+rvv10 | 420 eV | 89 | one point | -2 | −1276.42681 | 3.724 4.549 5.750 6.042 |
| VASP | supercell | r2scan+rvv10 | 420 eV | 89 | one point | -1 | −1281.22820 | 3.675 4.650 5.719 6.012; 3.610 3.900 5.070 5.746 |
| VASP | supercell | r2scan+rvv10 | 420 eV | 89 | one point | +1 | −1290.59355 | 3.642 4.126 5.431 5.767; 3.530 3.647 5.034 5.510 |
| VASP | supercell | pbesol | 300 eV | 90 | one point |  | −523.53781 | 3.863 3.952 5.425 5.638 |
| VASP | supercell | hse06 | 420 eV | 89 | one point | +2 | −627.71557 | 2.764 2.815 5.666 5.920 |
| VASP | supercell | hse06 | 420 eV | 90 | one point |  | −628.78091 | 2.676 2.695 5.921 6.175 |
| VASP | supercell | hse06 | 420 eV | 89 | one point | +1 | −622.75870 | 2.765 3.712 5.678 6.040; 2.721 2.777 5.307 5.789 |
| VASP | supercell | hse06 | 420 eV | 89 | one point |  | −618.12767 | 2.682 3.513 5.351 5.985 |
| VASP | supercell | hse06 | 420 eV | 89 | one point | -1 | −613.22348 | 3.104 4.274 5.985 6.292; 2.759 3.613 5.194 6.019 |
| VASP | supercell | hse06 | 420 eV | 89 | one point | -2 | −608.52894 | 3.204 4.166 6.012 6.320 |
